# HSE06 under pressure for S39: TaVCu18As3PO24

Its self-consistent runs, the preliminary ones and those for corrections included. Energies and band edges depend on the cutoff and k-points, and different programs and functionals share no zero. A gap that is reported also takes in k-points off these meshes
| Program | Functional | Cutoff (eV) | Cell | Å³/atom | k-points | Energy (eV) | Band edges on its mesh (eV) | Pressure (GPa) | Largest force (eV/Å) |
| --- | --- | --- | --- | --- | --- | --- | --- | --- | --- |
| Our DFT code | r2scan+rvv10 | 500 | Cu18Ta1V1As3P1O24 | 11.461 | 42 | −161178.63786 | 11.0891 11.6975 | −0.148 | 0.0010 |
| Our DFT code | r2scan+rvv10 | 500 | Cu18Ta1V1As3P1O24 | 11.576 | 42 | −161178.60748 | 10.9057 11.5157 | −1.139 | 0.0014 |
| Our DFT code | r2scan+rvv10 | 500 | Cu18Ta1V1As3P1O24 | 11.576 | 42 | −161178.61455 | 10.9147 11.5282 | −0.971 | 0.0010 |
| Our DFT code | r2scan+rvv10 | 500 | Cu18Ta1V1As3P1O24 | 11.576 | 42 | −161178.59745 | 10.9020 11.4994 | −1.416 | 0.0012 |
| Our DFT code | r2scan+rvv10 | 500 | Cu18Ta1V1As3P1O24 | 11.461 | 42 | −161178.62776 | 11.0907 11.6788 | −0.309 | 0.0013 |
| Our DFT code | r2scan+rvv10 | 500 | Cu18Ta1V1As3P1O24 | 11.461 | 42 | −161178.62817 | 11.0891 11.6901 | −0.152 | 0.0013 |
| Our DFT code | r2scan+rvv10 | 500 | Cu18Ta1V1As3P1O24 | 11.461 | 42 | −161178.63222 | 11.0910 11.7125 | 0.008 | 0.0008 |
| Our DFT code | r2scan+rvv10 | 500 | Cu18Ta1V1As3P1O24 | 11.234 | 42 | −161178.58963 | 11.4431 12.0230 | 1.534 | 0.0009 |
| Our DFT code | r2scan+rvv10 | 500 | Cu18Ta1V1As3P1O24 | 11.693 | 42 | −161178.57764 | 10.7384 11.3781 | −1.603 | 0.0008 |
| Our DFT code | r2scan+rvv10 | 500 | Cu18Ta1V1As3P1O24 | 11.234 | 42 | −161178.58974 | 11.4434 12.0237 | 1.545 | 0.0010 |
| Our DFT code | r2scan+rvv10 | 500 | Cu18Ta1V1As3P1O24 | 11.693 | 42 | −161178.57760 | 10.7380 11.3773 | −1.614 | 0.0007 |
| Our DFT code | hse06 | 500 | Cu18Ta1V1As3P1O24 | 11.461 | 6 | −161008.45192 | 10.2399 11.8893 |  |  |
| Our DFT code | r2scan+rvv10 | 500 | Cu18Ta1V1As3P1O24 | 11.234 | 26 | −161178.58970 | 11.4434 12.0237 |  |  |
| Our DFT code | r2scan+rvv10 | 500 | Cu18Ta1V1As3P1O24 | 11.461 | 26 | −161178.63785 | 11.0891 11.6975 |  |  |
| Our DFT code | r2scan+rvv10 | 500 | Cu18Ta1V1As3P1O24 | 11.693 | 26 | −161178.57757 | 10.7380 11.3773 |  |  |
| Our DFT code | hse06 | 500 | Cu18Ta1V1As3P1O24 | 11.234 | 6 | −161008.05813 | 10.5907 12.2144 |  |  |
| Our DFT code | hse06 | 500 | Cu18Ta1V1As3P1O24 | 11.461 | 6 | −161008.48651 | 10.2373 11.9022 |  |  |
| Our DFT code | hse06 | 500 | Cu18Ta1V1As3P1O24 | 11.693 | 6 | −161008.80786 | 9.8866 11.5963 |  |  |
